# A search for the first reaction for F1-1: CrGaS3O12

Its self-consistent runs, the preliminary ones and those for corrections included. Energies and band edges depend on the cutoff and k-points, and different programs and functionals share no zero
| Program | Functional | Cutoff (eV) | Cell | Å³/atom | k-points | Energy (eV) | Pressure (GPa) | Largest force (eV/Å) |
| --- | --- | --- | --- | --- | --- | --- | --- | --- |
| VASP | r2scan+rvv10 (spin) | 500 | S2O4 | 20.294 | 12 | −45.03893 |  | 0.1771 |
| VASP | r2scan+rvv10 | 600 | S2O4 | 16.910 | 12 | −45.15052 | −0.044 | 0.0152 |
| VASP | r2scan+rvv10 | 600 | S2O4 | 16.911 | 12 | −45.15011 | 0.001 | 0.0002 |
| VASP | r2scan+rvv10 | 600 | S2O4 | 16.911 | 42 | −45.15017 | −0.020 | 0.0004 |
| VASP | r2scan+rvv10 (spin) | 500 | Cr4S4O20 | 11.253 | 8 | −260.35743 |  | 0.3457 |
| VASP | r2scan+rvv10 (spin) | 600 | Cr4S4O20 | 10.891 | 8 | −260.70029 | 0.052 | 0.0203 |
| VASP | r2scan+rvv10 (spin) | 600 | Cr4S4O20 | 10.891 | 35 | −260.57648 | 0.121 | 0.0376 |
| VASP | r2scan+rvv10 | 500 | Cr4S4O20 | 10.891 | 16 | −255.51256 |  | 0.3279 |
| VASP | r2scan+rvv10 (spin) | 500 | Cr4S4O20 | 10.891 | 16 | −260.32650 |  | 0.1121 |
| VASP | r2scan+rvv10 (spin) | 500 | Cr4S4O20 | 10.891 | 16 | −259.05680 |  | 0.3895 |
| VASP | r2scan+rvv10 (spin) | 500 | Cr4S4O20 | 10.891 | 16 | −260.33361 |  | 0.1230 |
| VASP | r2scan+rvv10 (spin) | 500 | Cr4S4O20 | 10.891 | 16 | −259.04476 |  | 0.3866 |
| VASP | r2scan+rvv10 (spin) | 500 | Cr4S4O20 | 12.428 | 12 | −257.30930 |  | 2.2167 |
| VASP | r2scan+rvv10 (spin) | 500 | Cr4S4O20 | 12.428 | 12 | −255.87574 |  | 2.1833 |
| VASP | r2scan+rvv10 (spin) | 500 | Cr4S4O20 | 12.428 | 12 | −257.30831 |  | 2.2150 |
| VASP | r2scan+rvv10 (spin) | 600 | Cr4S4O20 | 10.891 | 20 | −260.56756 | 0.115 | 0.0754 |
| VASP | r2scan+rvv10 | 600 | N1H3 | 487.500 | 1 | −20.19734 | −0.005 | 0.0041 |
| VASP | r2scan+rvv10 (spin) | 500 | H12N4 | 7.914 | 8 | −82.50638 |  | 0.1259 |
| VASP | r2scan+rvv10 | 600 | H12N4 | 7.282 | 6 | −82.60072 | −0.082 | 0.0177 |
| VASP | r2scan+rvv10 | 600 | H12N4 | 7.282 | 22 | −82.60153 | −0.387 | 0.0177 |
| VASP | r2scan+rvv10 (spin) | 500 | H12N4 | 9.545 | 6 | −82.32498 |  | 0.1513 |
| VASP | r2scan+rvv10 | 600 | H12N4 | 7.247 | 4 | −82.60042 | −0.062 | 0.0246 |
| VASP | r2scan+rvv10 | 600 | H12N4 | 7.211 | 6 | −82.60067 | −0.013 | 0.0100 |
| VASP | r2scan+rvv10 | 600 | H12N4 | 7.211 | 22 | −82.60118 | −0.214 | 0.0098 |
| VASP | r2scan+rvv10 (spin) | 500 | H12N4 | 7.139 | 16 | −82.50115 |  | 0.1268 |
| VASP | r2scan+rvv10 | 600 | H12N4 | 6.924 | 10 | −82.57303 | −0.030 | 0.0196 |
| VASP | r2scan+rvv10 | 600 | H12N4 | 6.924 | 48 | −82.57322 | −0.315 | 0.0191 |
| VASP | r2scan+rvv10 (spin) | 500 | Cr2S2O10H2 | 10.484 | 12 | −140.70266 |  | 0.3889 |
| VASP | r2scan+rvv10 (spin) | 600 | Cr2S2O10H2 | 10.344 | 10 | −140.80982 | −0.134 | 0.0278 |
| VASP | r2scan+rvv10 | 500 | Cr2S2O10H2 | 10.344 | 12 | −135.35593 |  | 1.1233 |
| VASP | r2scan+rvv10 (spin) | 500 | Cr2S2O10H2 | 10.344 | 12 | −140.72098 |  | 0.0776 |
| VASP | r2scan+rvv10 (spin) | 500 | Cr2S2O10H2 | 10.344 | 12 | −140.74374 |  | 0.1466 |
| VASP | r2scan+rvv10 (spin) | 500 | Cr4S4O20H4 | 10.344 | 14 | −281.46301 |  | 0.1677 |
| VASP | r2scan+rvv10 (spin) | 500 | Cr2S2O10H2 | 10.344 | 17 | −140.71933 |  | 0.0779 |
| VASP | r2scan+rvv10 (spin) | 500 | Cr4S4O20H4 | 10.344 | 8 | −281.43881 |  | 0.0777 |
| VASP | r2scan+rvv10 (spin) | 600 | Cr2S2O10H2 | 10.344 | 44 | −140.83355 | −0.379 | 0.1270 |
| VASP | r2scan+rvv10 (spin) | 500 | H28S8N4O32 | 9.801 | 6 | −458.54861 |  | 0.1987 |
| VASP | r2scan+rvv10 | 600 | H28S8N4O32 | 9.562 | 4 | −458.86802 | −0.031 | 0.0314 |
| VASP | r2scan+rvv10 | 600 | H28S8N4O32 | 9.562 | 15 | −458.86701 | −0.229 | 0.0298 |
| VASP | r2scan+rvv10 (spin) | 500 | H26S4N6O16 | 8.996 | 6 | −315.72504 |  | 0.2934 |
| VASP | r2scan+rvv10 | 600 | H26S4N6O16 | 8.203 | 4 | −316.30667 | 0.041 | 0.0346 |
| VASP | r2scan+rvv10 | 600 | H26S4N6O16 | 8.203 | 20 | −316.30683 | −0.159 | 0.0341 |
| VASP | r2scan+rvv10 (spin) | 500 | Ga2H2S2O10 | 10.152 | 12 | −128.01436 |  | 0.1422 |
| VASP | r2scan+rvv10 | 600 | Ga2H2S2O10 | 10.001 | 10 | −128.10165 | −0.136 | 0.0198 |
| VASP | r2scan+rvv10 | 600 | Ga2H2S2O10 | 10.001 | 44 | −128.10346 | −0.193 | 0.0207 |
| VASP | r2scan+rvv10 (spin) | 500 | H20S8N4O28 | 11.450 | 6 | −393.16455 |  | 0.2759 |
| VASP | r2scan+rvv10 | 600 | H20S8N4O28 | 10.289 | 4 | −393.87187 | 0.047 | 0.0397 |
| VASP | r2scan+rvv10 | 600 | H20S8N4O28 | 10.289 | 17 | −393.87151 | −0.108 | 0.0392 |
| VASP | r2scan+rvv10 (spin) | 500 | Cr2H12S2O14 | 9.338 | 11 | −198.63371 |  | 29.0522 |
| VASP | r2scan+rvv10 (spin) | 600 | Cr2H12S2O14 | 9.037 | 6 | −209.92067 | 0.016 | 0.1217 |
| VASP | r2scan+rvv10 (spin) | 600 | Cr2H12S2O14 | 9.018 | 6 | −209.92525 | 0.059 | 0.0301 |
| VASP | r2scan+rvv10 (spin) | 500 | Cr2H12S2O14 | 9.018 | 11 | −209.80476 |  | 0.0937 |
| VASP | r2scan+rvv10 (spin) | 500 | Cr2H12S2O14 | 9.018 | 11 | −209.80328 |  | 0.0933 |
| VASP | r2scan+rvv10 (spin) | 600 | Cr2H12S2O14 | 9.018 | 27 | −209.92712 | −0.101 | 0.0304 |
